# HSE06 under pressure for S81: NaB4SbF16

Its self-consistent runs, the preliminary ones and those for corrections included. Energies and band edges depend on the cutoff and k-points, and different programs and functionals share no zero. A gap that is reported also takes in k-points off these meshes
| Program | Functional | Cutoff (eV) | Cell | Å³/atom | k-points | Energy (eV) | Band edges on its mesh (eV) | Pressure (GPa) | Largest force (eV/Å) |
| --- | --- | --- | --- | --- | --- | --- | --- | --- | --- |
| Our DFT code | r2scan+rvv10 | 500 | Na2Sb2B8F32 | 12.118 | 42 | −43160.17668 | −0.2541 6.1923 | 0.038 | 0.0023 |
| Our DFT code | r2scan+rvv10 | 500 | Na2Sb2B8F32 | 12.240 | 42 | −43160.17205 | −0.3446 6.1019 | −0.219 | 0.0009 |
| Our DFT code | r2scan+rvv10 | 500 | Na2Sb2B8F32 | 12.240 | 42 | −43160.17136 | −0.3554 6.1028 | −0.167 | 0.0029 |
| Our DFT code | r2scan+rvv10 | 500 | Na2Sb2B8F32 | 12.240 | 42 | −43160.16860 | −0.3712 6.0468 | −0.256 | 0.0015 |
| Our DFT code | r2scan+rvv10 | 500 | Na2Sb2B8F32 | 12.118 | 42 | −43160.17276 | −0.2535 6.1752 | 0.016 | 0.0022 |
| Our DFT code | r2scan+rvv10 | 500 | Na2Sb2B8F32 | 12.118 | 42 | −43160.16967 | −0.2440 6.2300 | 0.060 | 0.0024 |
| Our DFT code | r2scan+rvv10 | 500 | Na2Sb2B8F32 | 12.118 | 42 | −43160.17025 | −0.2602 6.2072 | 0.094 | 0.0021 |
| Our DFT code | r2scan+rvv10 | 500 | Na2Sb2B8F32 | 11.878 | 42 | −43160.15878 | −0.0446 6.3922 | 0.547 | 0.0011 |
| Our DFT code | r2scan+rvv10 | 500 | Na2Sb2B8F32 | 12.363 | 42 | −43160.16295 | −0.4577 5.9989 | −0.404 | 0.0023 |
| Our DFT code | hse06 | 500 | Na2Sb2B8F32 | 12.118 | 7 | −43093.40963 | −0.9921 6.4892 |  |  |
| Our DFT code | r2scan+rvv10 | 500 | Na2Sb2B8F32 | 11.878 | 14 | −43160.15887 | −0.0528 6.3922 |  |  |
| Our DFT code | r2scan+rvv10 | 500 | Na2Sb2B8F32 | 12.118 | 14 | −43160.17683 | −0.2608 6.1923 |  |  |
| Our DFT code | r2scan+rvv10 | 500 | Na2Sb2B8F32 | 12.363 | 14 | −43160.16282 | −0.4632 5.9989 |  |  |
| Our DFT code | hse06 | 500 | Na2Sb2B8F32 | 11.878 | 7 | −43093.26316 | −0.7700 6.6853 |  |  |
| Our DFT code | hse06 | 500 | Na2Sb2B8F32 | 12.118 | 7 | −43093.43790 | −0.9795 6.4841 |  |  |
| Our DFT code | hse06 | 500 | Na2Sb2B8F32 | 12.363 | 7 | −43093.57759 | −1.1835 6.2891 |  |  |
